# The study of a defect in HSE06 for S1: Er3Al4O4F13

Its self-consistent runs, the preliminary ones and those for corrections included. Energies and band edges depend on the cutoff and k-points, and different programs and functionals share no zero. A gap that is reported also takes in k-points off these meshes
| Program | Functional | Cutoff (eV) | Cell | Å³/atom | k-points | Energy (eV) | Band edges on its mesh (eV) | Pressure (GPa) | Largest force (eV/Å) |
| --- | --- | --- | --- | --- | --- | --- | --- | --- | --- |
| VASP | r2scan (4f in the core) | 600 | Er3Al4O4F13 | 11.108 | 23 | −287.84590 |  | 1.247 | 0.0318 |
| VASP | r2scan (4f in the core) | 600 | Er3Al4O4F13 | 11.108 | 85 | −287.84581 |  | 1.245 | 0.0321 |
| VASP | r2scan (4f in the core) | 600 | Er3Al4O4F13 | 11.108 | 85 | −287.84581 |  | 1.256 | 0.0322 |
| Our DFT code | hse06 (4f in the core) | 500 | Er3Al4O4F13 | 11.108 | 14 | −33718.99167 | 4.8452 12.6188 |  |  |
| VASP | r2scan (4f in the core) | 600 | Er3Al4O4F13 | 11.108 | 38 | −287.84579 |  | 1.247 | 0.0317 |
| VASP | r2scan (4f in the core) | 420 | Er3Al4O4F13 | 11.108 | 38 | −287.98144 |  | −4.476 | 0.0492 |
| VASP | r2scan+rvv10 (4f in the core) | 420 | Er3Al4O4F13 | 11.108 | 38 | −283.13709 |  | −5.669 | 0.0675 |
| VASP | hse06 (4f in the core) | 420 | Er3Al4O4F13 | 11.108 | 7 | −192.91026 |  |  |  |
| Our DFT code | hse06 (4f in the core) | 500 | Er3Al4O4F13 | 11.108 | 7 | −33718.99126 | 4.8576 12.6190 |  |  |
| Our DFT code | pbesol (4f in the core) | 500 | Er3Al4O4F13 | 11.108 | 23 | −39698.10802 | 5.9011 11.4396 | 1.440 | 0.2088 |
| Our DFT code | pbesol (4f in the core) | 500 | Er3Al4O4F13 | 11.108 | 85 | −39698.10800 | 5.9011 11.4396 | 1.440 | 0.2088 |
| Our DFT code | pbesol (4f in the core) | 500 | Er3Al4O4F13 | 11.108 | 85 | −39698.10800 | 5.9011 11.4396 |  |  |
| Our DFT code | pbesol (4f in the core) | 500 | Er3Al4O4F13 | 11.108 | 23 | −39698.10802 | 5.9010 11.4397 |  |  |

Its other runs
| Program | Run | Functional | Cutoff or basis | Atoms | k-mesh | Charge | Energy (eV) | Levels round the gap (eV) |
| --- | --- | --- | --- | --- | --- | --- | --- | --- |
| VASP | supercell | pbesol | 420 eV | 96 | one point |  | −660.56913 | 1.726 1.771 7.739 8.035 |
| VASP | supercell | pbesol | 420 eV | 95 | one point | +2 | −659.68156 | 1.611 1.743 6.997 7.805 |
| VASP | supercell | pbesol | 420 eV | 95 | one point | +2 | −659.79549 | 1.743 1.797 7.413 7.858 |
| VASP | supercell | pbesol | 420 eV | 95 | one point | +2 | −658.35400 | 1.637 1.811 7.020 7.878 |
| VASP | supercell | pbesol | 420 eV | 95 | one point |  | −648.92707 | 1.733 3.795 7.665 7.925 |
| VASP | supercell | pbesol | 420 eV | 95 | one point |  | −648.92764 | 1.726 3.786 7.662 7.920 |
| VASP | supercell | pbesol | 420 eV | 95 | one point |  | −648.92762 | 1.730 3.792 7.663 7.918 |
| VASP | supercell | pbesol | 420 eV | 95 | one point | -2 | −635.43451 | 3.129 5.708 7.651 7.790 |
| VASP | supercell | pbesol | 420 eV | 95 | one point | -2 | −635.43598 | 3.109 5.693 7.657 7.797 |
| VASP | supercell | pbesol | 420 eV | 95 | one point | -2 | −635.43538 | 3.119 5.700 7.655 7.797 |
| VASP | supercell | pbesol | 420 eV | 95 | one point |  | −648.92510 | 1.724 3.775 7.660 7.920 |
| VASP | supercell | pbesol | 420 eV | 95 | one point |  | −647.25161 | 1.802 5.404 7.685 7.954 |
| VASP | supercell | pbesol | 420 eV | 95 | one point | -1 | −641.55185 | 3.338 6.934 7.725 7.889; 1.850 3.675 7.611 7.806 |
| VASP | supercell | pbesol | 420 eV | 95 | one point | -1 | −641.49780 | 3.094 5.780 7.709 7.877; 1.700 3.425 6.696 7.737 |
| VASP | supercell | pbesol | 420 eV | 95 | one point | -1 | −641.55290 | 3.345 6.891 7.726 7.890; 1.849 3.684 7.589 7.796 |
| VASP | supercell | pbesol | 420 eV | 95 | one point | +1 | −653.31193 | 1.736 5.491 7.692 7.947; 1.685 1.737 6.912 7.754 |
| VASP | supercell | pbesol | 420 eV | 95 | one point | +1 | −653.36408 | 1.756 3.831 7.676 7.907; 1.681 1.758 5.437 7.748 |
| VASP | supercell | pbesol | 420 eV | 95 | one point | +1 | −653.30620 | 1.734 5.509 7.685 7.937; 1.691 1.736 6.926 7.746 |
| VASP | supercell | r2scan+rvv10 | 420 eV | 96 | one point |  | −1132.60480 | 1.381 1.429 8.097 8.243 |
| VASP | supercell | r2scan+rvv10 | 420 eV | 95 | one point | +2 | −1130.75141 | 1.412 1.468 7.614 8.031 |
| VASP | supercell | r2scan+rvv10 | 420 eV | 95 | one point |  | −1119.76455 | 1.381 3.696 8.022 8.175 |
| VASP | supercell | r2scan+rvv10 | 420 eV | 95 | one point | -2 | −1106.07584 | 2.894 5.638 7.931 8.002 |
| VASP | supercell | r2scan+rvv10 | 420 eV | 95 | one point | -1 | −1112.28498 | 3.124 6.758 8.024 8.093; 1.510 3.584 7.997 8.085 |
| VASP | supercell | r2scan+rvv10 | 420 eV | 95 | one point | +1 | −1124.36737 | 1.417 3.544 8.010 8.134; 1.337 1.419 5.665 8.054 |
| VASP | supercell | pbesol | 420 eV | 96 | one point |  | −660.56649 | 1.729 1.776 7.737 8.017 |
| VASP | supercell | hse06 | 420 eV | 95 | one point | +2 | −769.17961 | 0.549 0.607 8.099 8.491 |
| VASP | supercell | hse06 | 420 eV | 96 | one point |  | −771.80596 | 0.512 0.563 8.510 8.709 |
| VASP | supercell | hse06 | 420 eV | 95 | one point | +1 | −762.66848 | 0.557 3.190 8.394 8.579; 0.473 0.559 5.995 8.480 |
| VASP | supercell | hse06 | 420 eV | 95 | one point |  | −758.10244 | 0.519 3.266 8.386 8.610 |
| VASP | supercell | hse06 | 420 eV | 95 | one point | -1 | −750.55652 | 2.586 6.538 8.451 8.546; 0.660 3.131 8.339 8.503 |
| VASP | supercell | hse06 | 420 eV | 95 | one point | -2 | −744.35887 | 2.376 5.292 8.337 8.438 |

Further known sources of error: the PAW files or their frozen cores.
